# Ordering by a cluster expansion and Monte Carlo: CaTi2V4O15

DFT here is VASP in r²SCAN+rVV10.

## The cells

The lattice of CaTi2V4O15 (F3), in its primitive cell (Å, degrees and fractional coordinates), with the shared sites' fillings Ti 0.333, V 0.667
C2/m; a 3.698, b 5.070, c 14.927, α 84.5, β 97.1, γ 111.4
Ti/V 0.701 0.337 0.065
Ti/V 0.907 0.578 0.236
Ti/V 0.642 0.937 0.346
Ca 0.000 0.500 0.500
Ti/V 0.358 0.063 0.654
Ti/V 0.299 0.663 0.935
Ti/V 0.093 0.422 0.764
O 0.828 0.296 0.359
O 0.103 0.890 0.316
O 0.386 0.223 0.549
O 0.614 0.777 0.451
O 0.172 0.704 0.641
O 0.897 0.110 0.684
O 0.301 0.783 0.819
O 0.568 0.394 0.741
O 0.780 0.608 0.952
O 0.929 0.729 0.130
O 0.071 0.271 0.870
O 0.220 0.392 0.048
O 0.500 0.000 0.000
O 0.699 0.217 0.181
O 0.432 0.606 0.259

The last line of VASP's OSZICAR on the fine mesh, in eV for the primitive cell
F3-1, 44 atoms: 1 F= -.50873108E+03 E0= -.50873108E+03  d E =-.647415E-19
O2, 44 atoms: 1 F= -.50843895E+03 E0= -.50843895E+03  d E =-.193357E-65
O3, 44 atoms: 1 F= -.50831217E+03 E0= -.50831217E+03  d E =-.621860E-15
O4, 44 atoms: 1 F= -.50822995E+03 E0= -.50822995E+03  d E =-.843212E-16
O5, 44 atoms: 1 F= -.50816104E+03 E0= -.50816104E+03  d E =-.227211E-59
O6, 44 atoms: 1 F= -.50811959E+03 E0= -.50811959E+03  d E =-.841769E-55
O7, 22 atoms: 1 F= -.25402079E+03 E0= -.25402079E+03  d E =-.131714E-48
O8, 44 atoms: 1 F= -.50796184E+03 E0= -.50796184E+03  d E =-.298923E-40
O9, 44 atoms: 1 F= -.50777131E+03 E0= -.50777131E+03  d E =-.144898E-12
O10, 44 atoms: 1 F= -.50771690E+03 E0= -.50771690E+03  d E =-.109800E-19
O11, 22 atoms: 1 F= -.25384510E+03 E0= -.25384510E+03  d E =-.341114E-14
O12, 22 atoms: 1 F= -.25371517E+03 E0= -.25371517E+03  d E =-.932187E-34
O13, 22 atoms: 1 F= -.25363078E+03 E0= -.25363078E+03  d E =-.420493E-15
O14, 22 atoms: 1 F= -.25361647E+03 E0= -.25361647E+03  d E =-.383395E-18
O15, 22 atoms: 1 F= -.25321804E+03 E0= -.25321804E+03  d E =-.136708E-37

Orderings in DFT, in meV per atom from the lowest. Those without an earlier name are named O with their rank
| Ordering | Atoms | Space group | Volume (Å³/atom) | Gap in r²SCAN+rVV10 (eV) | DFT | Predicted with it left out |
| --- | --- | --- | --- | --- | --- | --- |
| F3-1 | 44 | P-1 | 11.68 | 2.712 | 0.00 | 6.03 |
| O2 | 44 | P1 | 11.67 | 2.308 | 6.64 | 6.70 |
| O3 | 44 | Cm | 11.65 | 1.818 | 9.52 | 9.03 |
| O4 | 44 | P1 | 11.64 | 2.254 | 11.39 | 10.10 |
| O5 | 44 | Cm | 11.74 | 2.178 | 12.96 | 21.01 |
| O6 | 44 | P1 | 11.60 | 2.102 | 13.90 | 13.60 |
| O7 | 22 | P1 | 11.69 | 2.149 | 15.67 | 15.99 |
| O8 | 44 | P1 | 11.62 | 1.909 | 17.48 | 13.49 |
| O9 | 44 | P1 | 11.64 | 1.813 | 21.81 | 19.73 |
| O10 | 44 | P1 | 11.56 | 2.163 | 23.05 | 24.08 |
| O11 | 22 | P1 | 11.63 | 2.173 | 23.66 | 24.74 |
| O12 | 22 | P1 | 11.66 | 2.054 | 29.56 | 35.92 |
| O13 | 22 | Cm | 11.96 | 2.193 | 33.40 | 44.93 |
| O14 | 22 | P1 | 11.59 | 1.934 | 34.05 | 31.23 |
| O15 | 22 | P1 | 11.59 | 1.594 | 52.16 | 41.16 |

## The lowest new orderings as DFT relaxed them

O7: a 3.676, b 4.989, c 15.165, α 85.6, β 83.3, γ 68.7
V 0.364 0.320 0.056
V 0.086 0.589 0.227
V 0.370 0.913 0.352
Ca 0.013 0.480 0.500
V 0.649 0.052 0.650
Ti 0.717 0.656 0.926
Ti 0.915 0.427 0.761
O 0.187 0.268 0.362
O 0.905 0.867 0.325
O 0.629 0.199 0.547
O 0.394 0.764 0.454
O 0.840 0.692 0.638
O 0.123 0.088 0.675
O 0.704 0.794 0.813
O 0.460 0.364 0.732
O 0.225 0.606 0.963
O 0.041 0.782 0.138
O 0.923 0.299 0.874
O 0.780 0.399 0.056
O 0.504 0.018 0.006
O 0.286 0.250 0.179
O 0.557 0.621 0.261
Energy 15.67 meV per atom.

O11: a 3.678, b 5.002, c 15.077, α 86.0, β 83.2, γ 68.3
V 0.354 0.330 0.067
Ti 0.096 0.567 0.234
V 0.364 0.927 0.350
Ca 0.004 0.499 0.499
V 0.645 0.073 0.649
Ti 0.689 0.691 0.942
V 0.911 0.419 0.772
O 0.174 0.288 0.358
O 0.890 0.893 0.324
O 0.619 0.224 0.547
O 0.382 0.786 0.454
O 0.829 0.719 0.636
O 0.108 0.120 0.677
O 0.717 0.764 0.814
O 0.448 0.379 0.738
O 0.234 0.595 0.953
O 0.084 0.697 0.125
O 0.952 0.246 0.866
O 0.789 0.394 0.046
O 0.489 0.021 0.002
O 0.340 0.197 0.175
O 0.553 0.623 0.266
Energy 23.66 meV per atom.

O12: a 3.719, b 5.027, c 14.829, α 84.7, β 83.2, γ 68.9
Ti 0.317 0.316 0.076
V 0.044 0.562 0.243
Ti 0.360 0.962 0.338
Ca 0.993 0.543 0.495
V 0.641 0.091 0.650
V 0.654 0.669 0.946
V 0.939 0.413 0.773
O 0.165 0.337 0.357
O 0.909 0.892 0.306
O 0.618 0.240 0.546
O 0.390 0.798 0.446
O 0.823 0.738 0.641
O 0.107 0.137 0.678
O 0.729 0.751 0.824
O 0.456 0.385 0.741
O 0.242 0.591 0.949
O 0.100 0.678 0.131
O 0.973 0.225 0.867
O 0.800 0.378 0.042
O 0.521 0.967 0.999
O 0.309 0.187 0.192
O 0.580 0.589 0.255
Energy 29.56 meV per atom.

O13: a 3.660, b 5.108, c 15.186, α 86.3, β 96.9, γ 111.0
V 0.756 0.438 0.075
Ti 0.895 0.535 0.256
Ti 0.639 0.929 0.349
Ca 0.010 0.518 0.501
V 0.366 0.083 0.650
V 0.325 0.708 0.941
V 0.095 0.418 0.773
O 0.838 0.316 0.360
O 0.107 0.900 0.314
O 0.387 0.225 0.549
O 0.615 0.776 0.454
O 0.188 0.737 0.640
O 0.906 0.133 0.679
O 0.290 0.759 0.821
O 0.564 0.390 0.739
O 0.779 0.609 0.950
O 0.930 0.731 0.128
O 0.051 0.240 0.862
O 0.236 0.431 0.040
O 0.496 0.005 0.987
O 0.698 0.227 0.169
O 0.435 0.609 0.260
Energy 33.40 meV per atom.

O14: a 3.699, b 5.034, c 14.820, α 84.8, β 83.0, γ 68.7
V 0.364 0.296 0.070
V 0.047 0.575 0.238
Ti 0.358 0.957 0.338
Ca 0.994 0.531 0.493
V 0.640 0.081 0.651
Ti 0.704 0.664 0.945
V 0.914 0.421 0.773
O 0.165 0.333 0.353
O 0.904 0.899 0.303
O 0.614 0.236 0.548
O 0.385 0.797 0.447
O 0.822 0.730 0.638
O 0.103 0.128 0.681
O 0.721 0.761 0.818
O 0.445 0.386 0.741
O 0.243 0.577 0.959
O 0.095 0.681 0.129
O 0.949 0.251 0.871
O 0.797 0.371 0.053
O 0.504 0.995 0.009
O 0.326 0.188 0.183
O 0.577 0.592 0.254
Energy 34.05 meV per atom.

O15: a 3.723, b 5.018, c 14.791, α 85.5, β 83.0, γ 68.5
V 0.341 0.375 0.063
Ti 0.100 0.543 0.238
V 0.374 0.908 0.349
Ca 0.016 0.462 0.508
Ti 0.649 0.047 0.660
V 0.666 0.719 0.930
V 0.959 0.428 0.762
O 0.186 0.269 0.356
O 0.900 0.874 0.322
O 0.624 0.202 0.550
O 0.391 0.766 0.453
O 0.841 0.671 0.645
O 0.105 0.104 0.694
O 0.686 0.820 0.817
O 0.428 0.413 0.744
O 0.220 0.618 0.950
O 0.093 0.699 0.123
O 0.916 0.317 0.869
O 0.784 0.399 0.042
O 0.501 0.015 0.989
O 0.329 0.197 0.169
O 0.562 0.603 0.263
Energy 52.16 meV per atom.

## Every temperature

Canonical Monte Carlo (mchammer), cooling 16 boxes of 12×6×4 cells with 1728 shared sites, for about 163 kept sweeps at each temperature. Energies are from the lowest ordering in DFT, and ± is the standard error over the boxes. Vibrations are left out. The random limit has 33.34 meV per atom (± 4.60 over refits, for its height over the lowest ordering's fitted energy), and an entropy of 0.1736 k per atom, from which the rest is integrated. Its error grows on cooling, and can take it below zero
| T (K) | Energy (meV/atom) | Heat capacity (k per shared site) | Entropy (k/atom) | Free energy (meV/atom) |
| --- | --- | --- | --- | --- |
| 40000 | 31.48 ± 0.03 | 0.002 ± 0.000 | 0.1733 | −565.96 |
| 16000 | 28.93 ± 0.04 | 0.011 ± 0.001 | 0.1720 | −208.26 |
| 9000 | 25.80 ± 0.02 | 0.031 ± 0.001 | 0.1689 | −105.17 |
| 6000 | 22.34 ± 0.03 | 0.075 ± 0.004 | 0.1633 | −62.09 |
| 4000 | 17.18 ± 0.02 | 0.168 ± 0.005 | 0.1508 | −34.81 |
| 3755 | 16.04 ± 0.02 | 0.220 ± 0.008 | 0.1474 | −31.66 |
| 3610 | 15.25 ± 0.04 | 0.275 ± 0.009 | 0.1449 | −29.83 |
| 3466 | 14.09 ± 0.05 | 0.429 ± 0.025 | 0.1411 | −28.06 |
| 3321 | 12.23 ± 0.07 | 0.656 ± 0.027 | 0.1348 | −26.33 |
| 3177 | 9.77 ± 0.05 | 0.655 ± 0.021 | 0.1260 | −24.71 |
| 3000 | 7.45 ± 0.03 | 0.446 ± 0.012 | 0.1172 | −22.86 |
| 2888 | 6.35 ± 0.03 | 0.411 ± 0.008 | 0.1129 | −21.74 |
| 2744 | 5.00 ± 0.05 | 0.391 ± 0.010 | 0.1073 | −20.38 |
| 2599 | 3.36 ± 0.05 | 0.575 ± 0.023 | 0.1002 | −19.08 |
| 2455 | 1.09 ± 0.04 | 0.519 ± 0.020 | 0.0898 | −17.90 |
| 2400 | 0.53 ± 0.05 | 0.470 ± 0.016 | 0.0871 | −17.48 |
| 2311 | −0.46 ± 0.03 | 0.433 ± 0.019 | 0.0822 | −16.83 |
| 2000 | −3.17 ± 0.03 | 0.308 ± 0.018 | 0.0675 | −14.81 |
| 1700 | −5.59 ± 0.08 | 0.311 ± 0.030 | 0.0522 | −13.25 |
| 1450 | −8.03 ± 0.05 | 0.238 ± 0.019 | 0.0342 | −12.30 |
| 1200 | −9.99 ± 0.06 | 0.227 ± 0.041 | 0.0169 | −11.73 |
| 1050 | −10.80 ± 0.05 | 0.067 ± 0.011 | 0.0084 | −11.57 |
| 900 | −11.13 ± 0.03 | 0.040 ± 0.007 | 0.0045 | −11.48 |
| 780 | −11.36 ± 0.03 | 0.014 ± 0.004 | 0.0014 | −11.45 |
| 680 | −11.39 ± 0.02 | 0.004 ± 0.002 | 0.0008 | −11.44 |
| 600 | −11.44 ± 0.02 | 0.005 ± 0.002 | −0.0001 | −11.44 |
| 520 | −11.45 ± 0.02 | 0.002 ± 0.001 | −0.0004 | −11.44 |
| 450 | −11.46 ± 0.02 | 0.000 ± 0.000 | −0.0006 | −11.44 |
| 390 | −11.47 ± 0.01 | 0.003 ± 0.003 | −0.0008 | −11.44 |
| 340 | −11.48 ± 0.01 | 0.012 ± 0.008 | −0.0012 | −11.45 |
| 300 | −11.49 ± 0.00 | 0.000 ± 0.000 | −0.0016 | −11.45 |
| 260 | −11.49 ± 0.00 | 0.000 ± 0.000 | −0.0016 | −11.46 |
| 225 | −11.49 ± 0.00 | 0.000 ± 0.000 | −0.0016 | −11.46 |
| 195 | −11.49 ± 0.00 | 0.000 ± 0.000 | −0.0016 | −11.47 |
| 170 | −11.49 ± 0.00 | 0.000 ± 0.000 | −0.0016 | −11.47 |
| 145 | −11.49 ± 0.00 | 0.000 ± 0.000 | −0.0016 | −11.47 |
| 125 | −11.49 ± 0.00 | 0.000 ± 0.000 | −0.0016 | −11.48 |
| 105 | −11.49 ± 0.00 | 0.000 ± 0.000 | −0.0016 | −11.48 |
| 90 | −11.49 ± 0.00 | 0.000 ± 0.000 | −0.0016 | −11.48 |
| 75 | −11.49 ± 0.00 | 0.000 ± 0.000 | −0.0016 | −11.48 |
| 62 | −11.49 ± 0.00 | 0.000 ± 0.000 | −0.0016 | −11.49 |
| 50 | −11.49 ± 0.00 | 0.000 ± 0.000 | −0.0016 | −11.49 |
| 40 | −11.49 ± 0.00 | 0.000 ± 0.000 | −0.0016 | −11.49 |

Order of Ti/V in those boxes. α is the Warren–Cowley parameter of a shell, with its number of neighbours: negative where unlike neighbours are commoner than by chance. The strongest wave's share of the occupations' variance, and the correlation beyond a quarter of the box along each axis (a root mean square), are near 0 without long-range order. Both leave out the order that comes from each element's preference for kinds of site, which the next table has, so they are also 0 in a crystal that is fully ordered in that way
| T (K) | α at 2.83 Å (0.667) | α at 3.03 Å (0.667) | α at 3.04 Å (1.33) | α at 3.36 Å (0.667) | α at 3.70 Å (2) | Strongest wave | Far along a | Far along b | Far along c |
| --- | --- | --- | --- | --- | --- | --- | --- | --- | --- |
| 40000 | −0.018 | −0.036 | 0.020 | 0.030 | −0.001 | 0.017 | 0.03 | 0.03 | 0.03 |
| 16000 | −0.041 | −0.078 | 0.042 | 0.076 | 0.004 | 0.017 | 0.03 | 0.03 | 0.02 |
| 9000 | −0.063 | −0.121 | 0.076 | 0.139 | 0.025 | 0.017 | 0.03 | 0.03 | 0.03 |
| 6000 | −0.092 | −0.144 | 0.118 | 0.200 | 0.063 | 0.017 | 0.02 | 0.02 | 0.03 |
| 4000 | −0.099 | −0.114 | 0.175 | 0.272 | 0.154 | 0.022 | 0.03 | 0.03 | 0.03 |
| 3755 | −0.089 | −0.097 | 0.183 | 0.277 | 0.177 | 0.027 | 0.03 | 0.03 | 0.03 |
| 3610 | −0.078 | −0.084 | 0.188 | 0.283 | 0.195 | 0.032 | 0.03 | 0.04 | 0.03 |
| 3466 | −0.051 | −0.060 | 0.195 | 0.283 | 0.221 | 0.043 | 0.05 | 0.06 | 0.04 |
| 3321 | 0.007 | −0.014 | 0.191 | 0.271 | 0.266 | 0.073 | 0.08 | 0.10 | 0.05 |
| 3177 | 0.092 | 0.042 | 0.184 | 0.252 | 0.325 | 0.119 | 0.15 | 0.17 | 0.07 |
| 3000 | 0.164 | 0.091 | 0.179 | 0.236 | 0.379 | 0.156 | 0.21 | 0.22 | 0.09 |
| 2888 | 0.192 | 0.112 | 0.179 | 0.233 | 0.405 | 0.174 | 0.24 | 0.25 | 0.10 |
| 2744 | 0.232 | 0.142 | 0.179 | 0.227 | 0.439 | 0.194 | 0.26 | 0.27 | 0.11 |
| 2599 | 0.299 | 0.203 | 0.163 | 0.203 | 0.481 | 0.231 | 0.28 | 0.32 | 0.14 |
| 2455 | 0.417 | 0.303 | 0.127 | 0.156 | 0.540 | 0.297 | 0.30 | 0.39 | 0.20 |
| 2400 | 0.440 | 0.324 | 0.120 | 0.148 | 0.554 | 0.304 | 0.31 | 0.41 | 0.21 |
| 2311 | 0.484 | 0.367 | 0.105 | 0.129 | 0.581 | 0.331 | 0.33 | 0.43 | 0.24 |
| 2000 | 0.605 | 0.494 | 0.061 | 0.074 | 0.659 | 0.407 | 0.39 | 0.51 | 0.30 |
| 1700 | 0.722 | 0.650 | 0.001 | 0.007 | 0.745 | 0.505 | 0.49 | 0.58 | 0.38 |
| 1450 | 0.848 | 0.837 | −0.067 | −0.064 | 0.850 | 0.621 | 0.62 | 0.63 | 0.48 |
| 1200 | 0.939 | 0.958 | −0.107 | −0.107 | 0.939 | 0.706 | 0.71 | 0.71 | 0.55 |
| 1050 | 0.974 | 0.988 | −0.118 | −0.118 | 0.973 | 0.733 | 0.73 | 0.73 | 0.57 |
| 900 | 0.987 | 0.995 | −0.123 | −0.122 | 0.986 | 0.742 | 0.74 | 0.74 | 0.58 |
| 780 | 0.995 | 0.998 | −0.124 | −0.124 | 0.995 | 0.747 | 0.75 | 0.75 | 0.58 |
| 680 | 0.997 | 0.999 | −0.125 | −0.125 | 0.996 | 0.748 | 0.75 | 0.75 | 0.58 |
| 600 | 0.998 | 1.000 | −0.125 | −0.125 | 0.998 | 0.749 | 0.75 | 0.75 | 0.58 |
| 520 | 0.999 | 1.000 | −0.125 | −0.125 | 0.998 | 0.749 | 0.75 | 0.75 | 0.58 |
| 450 | 0.999 | 1.000 | −0.125 | −0.125 | 0.999 | 0.749 | 0.75 | 0.75 | 0.58 |
| 390 | 0.999 | 1.000 | −0.125 | −0.125 | 0.999 | 0.750 | 0.75 | 0.75 | 0.58 |
| 340 | 1.000 | 1.000 | −0.125 | −0.125 | 1.000 | 0.750 | 0.75 | 0.75 | 0.59 |
| 300 | 1.000 | 1.000 | −0.125 | −0.125 | 1.000 | 0.750 | 0.75 | 0.75 | 0.59 |
| 260 | 1.000 | 1.000 | −0.125 | −0.125 | 1.000 | 0.750 | 0.75 | 0.75 | 0.59 |
| 225 | 1.000 | 1.000 | −0.125 | −0.125 | 1.000 | 0.750 | 0.75 | 0.75 | 0.59 |
| 195 | 1.000 | 1.000 | −0.125 | −0.125 | 1.000 | 0.750 | 0.75 | 0.75 | 0.59 |
| 170 | 1.000 | 1.000 | −0.125 | −0.125 | 1.000 | 0.750 | 0.75 | 0.75 | 0.59 |
| 145 | 1.000 | 1.000 | −0.125 | −0.125 | 1.000 | 0.750 | 0.75 | 0.75 | 0.59 |
| 125 | 1.000 | 1.000 | −0.125 | −0.125 | 1.000 | 0.750 | 0.75 | 0.75 | 0.59 |
| 105 | 1.000 | 1.000 | −0.125 | −0.125 | 1.000 | 0.750 | 0.75 | 0.75 | 0.59 |
| 90 | 1.000 | 1.000 | −0.125 | −0.125 | 1.000 | 0.750 | 0.75 | 0.75 | 0.59 |
| 75 | 1.000 | 1.000 | −0.125 | −0.125 | 1.000 | 0.750 | 0.75 | 0.75 | 0.59 |
| 62 | 1.000 | 1.000 | −0.125 | −0.125 | 1.000 | 0.750 | 0.75 | 0.75 | 0.59 |
| 50 | 1.000 | 1.000 | −0.125 | −0.125 | 1.000 | 0.750 | 0.75 | 0.75 | 0.59 |
| 40 | 1.000 | 1.000 | −0.125 | −0.125 | 1.000 | 0.750 | 0.75 | 0.75 | 0.59 |

The three sizes side by side, as 6×4×2 / 12×6×2 / 12×6×4 cells, with about 2667 / 498 / 163 kept sweeps at each temperature. A larger box whose energy stays above a smaller one's may have fallen out of equilibrium, and its entropy is then too high
| T (K) | Energy (meV/atom) | Heat capacity (k per shared site) | Strongest wave of Ti/V |
| --- | --- | --- | --- |
| 40000 | 31.57 / 31.52 / 31.48 | 0.00 / 0.00 / 0.00 | 0.08 / 0.03 / 0.02 |
| 16000 | 29.08 / 28.96 / 28.93 | 0.01 / 0.01 / 0.01 | 0.08 / 0.03 / 0.02 |
| 9000 | 25.90 / 25.82 / 25.80 | 0.03 / 0.03 / 0.03 | 0.08 / 0.03 / 0.02 |
| 6000 | 22.53 / 22.36 / 22.34 | 0.07 / 0.07 / 0.08 | 0.08 / 0.03 / 0.02 |
| 4000 | 17.63 / 17.35 / 17.18 | 0.17 / 0.17 / 0.17 | 0.08 / 0.04 / 0.02 |
| 3755 | 16.49 / 16.26 / 16.04 | 0.22 / 0.21 / 0.22 | 0.08 / 0.04 / 0.03 |
| 3610 | 15.68 / 15.53 / 15.25 | 0.26 / 0.24 / 0.27 | 0.09 / 0.04 / 0.03 |
| 3466 | 14.69 / 14.59 / 14.09 | 0.32 / 0.31 / 0.43 | 0.10 / 0.05 / 0.04 |
| 3321 | 13.47 / 13.37 / 12.23 | 0.41 / 0.42 / 0.66 | 0.12 / 0.06 / 0.07 |
| 3177 | 11.88 / 11.72 / 9.77 | 0.52 / 0.58 / 0.66 | 0.14 / 0.09 / 0.12 |
| 3000 | 9.51 / 9.04 / 7.45 | 0.63 / 0.64 / 0.45 | 0.19 / 0.14 / 0.16 |
| 2888 | 7.49 / 7.42 / 6.35 | 0.62 / 0.65 / 0.41 | 0.24 / 0.18 / 0.17 |
| 2744 | 5.48 / 5.39 / 5.00 | 0.62 / 0.58 / 0.39 | 0.29 / 0.23 / 0.19 |
| 2599 | 3.43 / 3.51 / 3.36 | 0.56 / 0.53 / 0.58 | 0.34 / 0.28 / 0.23 |
| 2455 | 1.51 / 1.72 / 1.09 | 0.54 / 0.54 / 0.52 | 0.40 / 0.33 / 0.30 |
| 2400 | 0.82 / 1.16 / 0.53 | 0.53 / 0.50 / 0.47 | 0.42 / 0.35 / 0.30 |
| 2311 | −0.31 / 0.01 / −0.46 | 0.52 / 0.49 / 0.43 | 0.45 / 0.38 / 0.33 |
| 2000 | −3.91 / −3.35 / −3.17 | 0.46 / 0.44 / 0.31 | 0.55 / 0.49 / 0.41 |
| 1700 | −6.92 / −6.44 / −5.59 | 0.41 / 0.42 / 0.31 | 0.63 / 0.60 / 0.50 |
| 1450 | −9.07 / −8.76 / −8.03 | 0.30 / 0.30 / 0.24 | 0.69 / 0.68 / 0.62 |
| 1200 | −10.59 / −10.30 / −9.99 | 0.21 / 0.20 / 0.23 | 0.73 / 0.72 / 0.71 |
| 1050 | −11.15 / −10.96 / −10.80 | 0.11 / 0.12 / 0.07 | 0.74 / 0.74 / 0.73 |
| 900 | −11.42 / −11.25 / −11.13 | 0.04 / 0.06 / 0.04 | 0.75 / 0.74 / 0.74 |
| 780 | −11.48 / −11.47 / −11.36 | 0.01 / 0.01 / 0.01 | 0.75 / 0.75 / 0.75 |
| 680 | −11.49 / −11.48 / −11.39 | 0.00 / 0.01 / 0.00 | 0.75 / 0.75 / 0.75 |
| 600 | −11.49 / −11.49 / −11.44 | 0.00 / 0.00 / 0.00 | 0.75 / 0.75 / 0.75 |
| 520 | −11.49 / −11.49 / −11.45 | 0.00 / 0.00 / 0.00 | 0.75 / 0.75 / 0.75 |
| 450 | −11.49 / −11.49 / −11.46 | 0.00 / 0.00 / 0.00 | 0.75 / 0.75 / 0.75 |
| 390 | −11.49 / −11.49 / −11.47 | 0.00 / 0.00 / 0.00 | 0.75 / 0.75 / 0.75 |
| 340 | −11.49 / −11.49 / −11.48 | 0.00 / 0.00 / 0.01 | 0.75 / 0.75 / 0.75 |
| 300 | −11.49 / −11.49 / −11.49 | 0.00 / 0.00 / 0.00 | 0.75 / 0.75 / 0.75 |
| 260 | −11.49 / −11.49 / −11.49 | 0.00 / 0.00 / 0.00 | 0.75 / 0.75 / 0.75 |
| 225 | −11.49 / −11.49 / −11.49 | 0.00 / 0.00 / 0.00 | 0.75 / 0.75 / 0.75 |
| 195 | −11.49 / −11.49 / −11.49 | 0.00 / 0.00 / 0.00 | 0.75 / 0.75 / 0.75 |
| 170 | −11.49 / −11.49 / −11.49 | 0.00 / 0.00 / 0.00 | 0.75 / 0.75 / 0.75 |
| 145 | −11.49 / −11.49 / −11.49 | 0.00 / 0.00 / 0.00 | 0.75 / 0.75 / 0.75 |
| 125 | −11.49 / −11.49 / −11.49 | 0.00 / 0.00 / 0.00 | 0.75 / 0.75 / 0.75 |
| 105 | −11.49 / −11.49 / −11.49 | 0.00 / 0.00 / 0.00 | 0.75 / 0.75 / 0.75 |
| 90 | −11.49 / −11.49 / −11.49 | 0.00 / 0.00 / 0.00 | 0.75 / 0.75 / 0.75 |
| 75 | −11.49 / −11.49 / −11.49 | 0.00 / 0.00 / 0.00 | 0.75 / 0.75 / 0.75 |
| 62 | −11.49 / −11.49 / −11.49 | 0.00 / 0.00 / 0.00 | 0.75 / 0.75 / 0.75 |
| 50 | −11.49 / −11.49 / −11.49 | 0.00 / 0.00 / 0.00 | 0.75 / 0.75 / 0.75 |
| 40 | −11.49 / −11.49 / −11.49 | 0.00 / 0.00 / 0.00 | 0.75 / 0.75 / 0.75 |
